# Excerpts of the DFT runs: Rb3Sb5Br28

Calculated with VASP (r²SCAN+rVV10).

The nominal charges in Rb3Sb5Br28 are Rb +1, Sb +5 and Br -1.

VASP, the last line of OSZICAR for every state that had DFT:
polymorph S1, state S1, 36 atoms: 1 F= -.56637219E+03 E0= -.56637219E+03  d E =-.101477E-19
    E0 / atoms = -566.37219 / 36 = -15.73256 eV
polymorph S4, state S4, 36 atoms: 1 F= -.56636392E+03 E0= -.56636392E+03  d E =-.179832E-16
    E0 / atoms = -566.36392 / 36 = -15.73233 eV
polymorph S7, state S7, 36 atoms: 1 F= -.56633079E+03 E0= -.56633079E+03  d E =-.208977E-24
    E0 / atoms = -566.33079 / 36 = -15.73141 eV
polymorph S6, state S6, 36 atoms: 1 F= -.56632705E+03 E0= -.56632705E+03  d E =-.887161E-32
    E0 / atoms = -566.32705 / 36 = -15.73131 eV
polymorph S2, state S2, 36 atoms: 1 F= -.56631775E+03 E0= -.56631775E+03  d E =-.423211E-11
    E0 / atoms = -566.31775 / 36 = -15.73105 eV
polymorph S3, state S3, 36 atoms: 1 F= -.56629967E+03 E0= -.56629967E+03  d E =-.266901E-14
    E0 / atoms = -566.29967 / 36 = -15.73055 eV
polymorph S5, state S5, 36 atoms: 1 F= -.56625968E+03 E0= -.56625968E+03  d E =-.198080E-12
    E0 / atoms = -566.25968 / 36 = -15.72944 eV
polymorph S22, state S22, 36 atoms: 1 F= -.56621415E+03 E0= -.56621415E+03  d E =-.322548E-29
    E0 / atoms = -566.21415 / 36 = -15.72817 eV
polymorph S8, state S8, 36 atoms: 1 F= -.56619844E+03 E0= -.56619844E+03  d E =-.108597E-19
    E0 / atoms = -566.19844 / 36 = -15.72773 eV
polymorph S161, state S161, 36 atoms: 1 F= -.56589694E+03 E0= -.56589694E+03  d E =-.820196E-25
    E0 / atoms = -565.89694 / 36 = -15.71936 eV
polymorph S748, state S748, 36 atoms: 1 F= -.56564360E+03 E0= -.56564360E+03  d E =-.129023E-30
    E0 / atoms = -565.64360 / 36 = -15.71232 eV
polymorph S634, state S634, 36 atoms: 1 F= -.56556428E+03 E0= -.56556428E+03  d E =-.563078E-13
    E0 / atoms = -565.56428 / 36 = -15.71012 eV
The same for the competing phases that are in no reaction up to 1200 K:
BrRb (a lone molecule), 2 atoms: 1 F= -.30774158E+02 E0= -.30774158E+02  d E =-.112012E-24
    E0 / atoms = -30.77416 / 2 = -15.38708 eV

VASP's OSZICAR for state S1:
       N       E                     dE             d eps       ncg     rms          rms(c)
DAV:   1    -0.566423387425E+03   -0.56642E+03   -0.92420E+00  5072   0.268E+01    0.520E+01
DAV:   2    -0.566390473226E+03    0.32914E-01   -0.95419E-01  5168   0.107E+01    0.318E+01
DAV:   3    -0.566371060672E+03    0.19413E-01   -0.34769E-01  5448   0.528E+00    0.483E+00
DAV:   4    -0.566370527768E+03    0.53290E-03   -0.10413E-01  5656   0.266E+00    0.280E+00
DAV:   5    -0.566372153866E+03   -0.16261E-02   -0.33066E-02  6128   0.662E-01    0.422E-01
DAV:   6    -0.566372871958E+03   -0.71809E-03   -0.82959E-03  5960   0.305E-01    0.240E+00
DAV:   7    -0.566372083726E+03    0.78823E-03   -0.50732E-03  5616   0.415E-01    0.922E-01
DAV:   8    -0.566372054994E+03    0.28732E-04   -0.20362E-03  5928   0.219E-01    0.237E-01
DAV:   9    -0.566372156072E+03   -0.10108E-03   -0.10592E-03  5976   0.902E-02    0.216E-01
DAV:  10    -0.566372180910E+03   -0.24838E-04   -0.28091E-04  4248   0.511E-02    0.220E-01
DAV:  11    -0.566372185095E+03   -0.41849E-05   -0.12450E-04  2904   0.596E-02    0.136E-01
DAV:  12    -0.566372185275E+03   -0.17977E-06   -0.76827E-05  2720   0.613E-02
   1 F= -.56637219E+03 E0= -.56637219E+03  d E =-.101477E-19

VASP's OUTCAR for state S1, positions and forces, with the atoms in the order Br Br Br Br Br Br Br Br Br Br Br Br Br Br Br Br Br Br Br Br Br Br Br Br Br Br Br Br Rb Rb Rb Sb Sb Sb Sb Sb:
 POSITION                                       TOTAL-FORCE (eV/Angst)
 -----------------------------------------------------------------------------------
      9.45358      4.91905      7.51618         0.004857      0.008926     -0.017283
     12.08399     10.97596      8.10978        -0.008208     -0.001579     -0.004839
      1.19660      2.39870      1.30108        -0.002564      0.004780     -0.011554
      7.45123      4.84182      0.50353         0.004186     -0.002942     -0.008059
      5.78801      5.71218      3.62192        -0.004319      0.008492     -0.000961
      8.31175      3.26141      4.19198         0.026776      0.007205     -0.006778
      5.11813      8.25589      9.43146         0.006522      0.001630     -0.007877
     12.00118     14.35482      9.39246         0.011398      0.004130      0.009952
     10.14942     10.62605      1.05504        -0.001445      0.005270      0.008347
      9.87056      6.61256      4.63854        -0.002126      0.020373      0.006168
     14.41391     12.76858      6.13300         0.002076      0.001858     -0.015580
      7.46676      8.33094      1.67641         0.009975     -0.005328     -0.005149
      9.19058     11.97976     10.13956        -0.017782      0.015832      0.006238
     12.82869     11.93680      2.97597         0.008050     -0.014591     -0.004235
      8.68111      8.78231      7.63749         0.005780     -0.028737     -0.010383
      7.62935      5.69785     10.67546         0.005743      0.000545     -0.010255
     10.35036     10.21447      4.61175        -0.010373     -0.019805     -0.000288
      4.85934      8.82459      5.67872         0.008956      0.007193      0.002261
      8.89599     12.98017      6.93082         0.008306     -0.017325     -0.009600
     10.69277     13.92881      5.74821        -0.015071      0.002806      0.014685
      3.78635      4.77460      0.71055        -0.014355     -0.004087     -0.000421
      2.87216      3.31717      4.38060        -0.007548     -0.005435     -0.012222
      3.80060      8.25701      1.89742         0.005975     -0.004587      0.014387
      7.38694     11.92311      3.19204        -0.009450      0.007214      0.007106
     15.65954     14.41288      9.34781        -0.006414      0.001861      0.006492
      6.55023      5.28554      7.17630         0.025838      0.007482      0.009512
     11.26106      5.75014     10.56617        -0.006880      0.001709      0.004571
      4.19996      5.24680      7.13038        -0.035554     -0.003056      0.001468
      5.62918      2.10147      2.25105         0.003468      0.001662      0.001978
     13.96092     11.63253     11.06250        -0.005501     -0.007962     -0.004964
      5.55088     10.98332      0.08417         0.000419     -0.002614     -0.000531
     13.80846     16.10646      9.97376         0.002767     -0.007071     -0.000923
     12.39874      8.50435      7.61764        -0.004520     -0.001997     -0.004886
     10.23894      1.54002      3.73713         0.000206      0.006373      0.029127
      5.60836      6.53468      1.20551        -0.001668      0.003475     -0.001381
      8.42888      8.64812      5.11885         0.012481      0.008299      0.015877
 -----------------------------------------------------------------------------------
    total drift:                                0.006780      0.003969      0.005164
